# Phonons of GePbF6 in DFT: Hg2Ge3Ru3Pb4F44

Calculated with VASP (r²SCAN+rVV10) and phonopy.

## The displacements

| Run | Atom | Displacement (Å) | Energy above the undisplaced cell (meV) | Restoring force over displacement (eV/Å²) | Electronic steps |
| --- | --- | --- | --- | --- | --- |
| 1 | F 1 | 0.0128 −0.0148 −0.0041 | 2.66 | 14.601 | 12 |
| 2 | F 1 | 0.0192 0.0037 0.0041 | 0.64 | 4.728 | 13 |
| 3 | F 1 | 0.0058 −0.0034 0.0188 | 0.82 | 5.832 | 18 |
| 4 | F 13 | 0.0128 −0.0148 −0.0041 | 0.90 | 4.711 | 5 |
| 5 | F 13 | 0.0192 0.0037 0.0041 | 1.79 | 9.580 | 17 |
| 6 | F 13 | 0.0058 −0.0034 0.0188 | 1.27 | 7.275 | 19 |
| 7 | F 25 | 0.0128 −0.0148 −0.0041 | 1.67 | 9.534 | 13 |
| 8 | F 25 | 0.0192 0.0037 0.0041 | 2.30 | 14.554 | 14 |
| 9 | F 25 | 0.0058 −0.0034 0.0188 | 2.51 | 13.090 | 21 |
| 10 | Ge 73 | 0.0128 −0.0148 −0.0041 | 7.34 | 36.818 | 5 |
| 11 | Ge 73 | 0.0192 0.0037 0.0041 | 7.06 | 36.871 | 29 |
| 12 | Ge 73 | 0.0058 −0.0034 0.0188 | 8.30 | 42.948 | 17 |
| 13 | Pb 85 | 0.0128 −0.0148 −0.0041 | 0.47 | 3.300 | 5 |
| 14 | Pb 85 | 0.0192 0.0037 0.0041 | 0.48 | 3.267 | 20 |
| 15 | Pb 85 | 0.0058 −0.0034 0.0188 | 0.78 | 5.206 | 39 |
| 16 | F 1 | −0.0128 0.0148 0.0041 | 3.04 | 15.737 | 38 |
| 17 | F 1 | −0.0192 −0.0037 −0.0041 | 0.88 | 4.808 | 35 |
| 18 | F 1 | −0.0058 0.0034 −0.0188 | 1.03 | 5.853 | 18 |
| 19 | F 13 | −0.0128 0.0148 0.0041 | 0.67 | 4.748 | 11 |
| 20 | F 13 | −0.0192 −0.0037 −0.0041 | 1.78 | 10.043 | 28 |
| 21 | F 13 | −0.0058 0.0034 −0.0188 | 1.45 | 6.907 | 22 |
| 22 | F 25 | −0.0128 0.0148 0.0041 | 1.63 | 9.975 | 13 |
| 23 | F 25 | −0.0192 −0.0037 −0.0041 | 3.10 | 15.750 | 24 |
| 24 | F 25 | −0.0058 0.0034 −0.0188 | 2.72 | 14.345 | 25 |
| 25 | Ge 73 | −0.0128 0.0148 0.0041 | 7.06 | 36.365 | 5 |
| 26 | Ge 73 | −0.0192 −0.0037 −0.0041 | 7.48 | 36.660 | 14 |
| 27 | Ge 73 | −0.0058 0.0034 −0.0188 | 8.67 | 42.335 | 20 |
| 28 | Pb 85 | −0.0128 0.0148 0.0041 | 0.64 | 3.291 | 12 |
| 29 | Pb 85 | −0.0192 −0.0037 −0.0041 | 0.47 | 3.272 | 22 |
| 30 | Pb 85 | −0.0058 0.0034 −0.0188 | 0.88 | 5.209 | 11 |

## The run that the report quotes

```
DAV:  11    -0.129189709010E+04   -0.16573E-03   -0.16829E-03  1880   0.201E-01    0.781E-01
DAV:  12    -0.129189687608E+04    0.21402E-03   -0.26944E-04  1752   0.209E-01    0.564E-01
DAV:  13    -0.129189682471E+04    0.51374E-04   -0.66314E-05  1592   0.857E-02    0.540E-01
DAV:  14    -0.129189643604E+04    0.38866E-03   -0.53600E-04  1704   0.404E-01    0.845E-02
DAV:  15    -0.129189641377E+04    0.22270E-04   -0.16510E-04  1872   0.643E-02    0.509E-02
DAV:  16    -0.129189640532E+04    0.84569E-05   -0.12439E-05   872   0.257E-02    0.531E-02
DAV:  17    -0.129189640302E+04    0.22967E-05   -0.27060E-06   672   0.101E-02
   1 F= -.12918964E+04 E0= -.12918964E+04  d E =-.167040-124
```

```
  FREE ENERGIE OF THE ION-ELECTRON SYSTEM (eV)
  ---------------------------------------------------
  free  energy   TOTEN  =     -1291.89640302 eV

  energy  without entropy=    -1291.89640302  energy(sigma->0) =    -1291.89640302
 POSITION                                       TOTAL-FORCE (eV/Angst)
 -----------------------------------------------------------------------------------
     10.89569      0.62987      4.60860         0.001308      0.060407      0.092770
     10.89569     -7.52577      2.33080         0.000437     -0.003209      0.001553
     14.42718     -5.48686      4.60860         0.011138     -0.001005      0.006706
      7.36419     -5.48686      4.60860         0.006813     -0.003802     -0.000744
     10.89569     -3.44795      6.88640         0.007860      0.006521      0.001962
     14.42718     -1.40904      9.16420         0.007345      0.003526     -0.003917
      7.36419     -1.40904      9.16420         0.008860      0.005727     -0.000578
     17.95868     -7.52577      9.16420         0.006314      0.005696     -0.010006
     10.89569     -7.52577      9.16420         0.008729      0.009528     -0.003160
     14.42718     -5.48686     11.44199         0.006848      0.005189      0.000636
      3.83269     -3.44795      0.05300         0.008343      0.005894      0.000694
      7.36419     -1.40904      2.33080         0.006914     -0.003011     -0.000755
      8.13266     -7.19028      0.05300        -0.054216     -0.062780      0.108694
     11.66416     -5.15137      2.33080        -0.012847     -0.000832      0.010345
     15.19565     -3.11246      4.60860        -0.003039      0.001845      0.010991
      8.13266     -3.11246      4.60860        -0.009102     -0.000405      0.006564
     11.66416     -1.07355      6.88640        -0.004635      0.013807      0.007707
      4.60116     -1.07355      6.88640        -0.006149      0.004672      0.002101
     15.19565     -7.19028      6.88640         0.001871      0.007193      0.001068
      8.13266     -7.19028      6.88640        -0.008661      0.003617     -0.003449
     11.66416     -5.15137      9.16420        -0.004584      0.006278      0.004024
     15.19565     -3.11246     11.44199        -0.005743      0.002381      0.002833
      8.13266     -3.11246     11.44199        -0.004875      0.004323      0.006274
      8.13266      0.96536      2.33080        -0.013476     -0.002383      0.002499
      8.43385     -8.59932      2.22479         0.173122     -0.041666      0.155059
     11.96535     -6.56041      4.50259        -0.000022      0.011159     -0.000001
     15.49685     -4.52150      6.78039         0.007845      0.008423     -0.000828
      8.43385     -4.52150      6.78039         0.001800      0.011037     -0.002464
     11.96535     -2.48259      9.05819         0.000282      0.015866     -0.002375
      4.90236     -2.48259      9.05819         0.002586      0.011353     -0.009878
     15.49685     -8.59932      9.05819         0.004523      0.012325     -0.003137
     19.02835     -6.56041     11.33599        -0.007214      0.018181     -0.008492
      8.43385     -4.52150     -0.05300         0.002241      0.016306      0.001114
     11.96535     -2.48259      2.22479        -0.001060      0.012316     -0.000696
      4.90236     -2.48259      2.22479         0.003171      0.012102      0.005604
      8.43385     -0.44368      4.50259        -0.003679      0.006149      0.002567
     16.58782     -7.08209      4.50259        -0.045562     -0.072362      0.100331
      9.52483     -7.08209      4.50259        -0.000138     -0.009483     -0.009212
     13.05632     -5.04318      6.78039         0.008221     -0.001852     -0.004800
      5.99333     -5.04318      6.78039         0.007047     -0.003649     -0.008158
      9.52483     -3.00427      9.05819         0.009026     -0.000508     -0.007903
     13.05632     -0.96536     11.33599         0.004533     -0.002494     -0.014623
     13.05632     -9.12100      9.05819         0.014606      0.001153     -0.010083
     13.05632     -5.04318     -0.05300         0.007368     -0.002288     -0.009721
      5.99333     -5.04318     -0.05300         0.008757      0.007687     -0.003629
      9.52483     -3.00427      2.22479         0.003623     -0.006501     -0.004467
     13.05632     -0.96536      4.50259         0.010189     -0.005299     -0.000539
      5.99333     -0.96536      4.50259         0.000405     -0.006912     -0.000985
      6.76180     -6.74660      2.22479        -0.015417      0.059357      0.093023
     10.29330     -4.70769      4.50259        -0.008679     -0.008205     -0.000001
     13.82479     -2.66878      6.78039        -0.005971     -0.001096      0.000118
      6.76180     -2.66878      6.78039        -0.008295     -0.000445     -0.000654
     10.29330     -0.62987      9.05819        -0.006851      0.004358     -0.002418
     10.29330     -8.78551      6.78039        -0.007987     -0.001456     -0.010663
     13.82479     -6.74660      9.05819        -0.006293      0.000042     -0.001893
     17.35629     -4.70769     11.33599        -0.008294     -0.001554     -0.003145
      6.76180     -2.66878     -0.05300        -0.006392     -0.000763      0.001092
     10.29330     -0.62987      2.22479        -0.008301     -0.009385     -0.002045
      3.23030     -0.62987      2.22479        -0.004547     -0.005811      0.007733
     13.82479     -6.74660      2.22479        -0.013815     -0.010428      0.000758
     16.28662     -5.67305      2.33080         0.147203     -0.057093      0.141848
      9.22363     -5.67305      2.33080        -0.005882     -0.018692      0.003731
     12.75513     -3.63414      4.60860        -0.000503     -0.012298      0.006120
      5.69213     -3.63414      4.60860        -0.004483     -0.010481      0.001118
      9.22363     -1.59523      6.88640         0.000324     -0.008524      0.002398
     12.75513      0.44368      9.16420        -0.010799     -0.006279     -0.007886
     12.75513     -7.71196      6.88640         0.001158     -0.010483     -0.001210
     16.28662     -5.67305      9.16420         0.000609     -0.013559     -0.008734
      9.22363     -5.67305      9.16420        -0.003178     -0.008717     -0.001730
     12.75513     -3.63414     11.44199        -0.001576     -0.011679     -0.000523
      2.16064     -1.59523      0.05300         0.005738     -0.016333      0.000208
      5.69213      0.44368      2.33080        -0.003447     -0.013314      0.000652
     17.66332     -6.12010      3.43553        -0.205673      0.140146     -0.823489
     10.59449     -6.11673      3.41670         0.016493      0.017620      0.000193
     14.12599     -4.07782      5.69450        -0.021211     -0.013288     -0.027080
      7.06299     -4.07782      5.69449         0.013864      0.020579      0.024640
     10.59449     -2.03891      7.97229        -0.003092     -0.019582      0.006031
      3.53150     -2.03891      7.97229        -0.003288     -0.019755      0.007020
     14.12599     -8.15564      7.97229        -0.000726      0.004952      0.032434
     17.65749     -6.11673     10.25009         0.007990     -0.004977      0.025144
     10.59449     -6.11673     10.25009        -0.014258     -0.034225     -0.011771
     10.59449     -2.03891      1.13890         0.013899      0.020249      0.024494
      3.53150     -2.03891      1.13890        -0.010162      0.001497     -0.008902
      7.06299      0.00000      3.41670         0.005369      0.002647     -0.017596
     10.59449     -2.03891      4.55560         0.001137      0.016548     -0.010870
      3.53150     -2.03891      4.55560         0.030609     -0.019313     -0.004925
      7.06299      0.00000      6.83339        -0.016232     -0.004100     -0.007175
     17.65749     -6.11673      6.83339        -0.009928      0.004876      0.078917
     10.59449     -6.11673      6.83339         0.002187     -0.002153      0.008899
     14.12599     -4.07782      9.11119        -0.003350     -0.002010      0.007171
      7.06299     -4.07782      9.11119        -0.002714     -0.002589      0.007363
     10.59449     -2.03891     11.38899         0.002026     -0.002354      0.009102
      0.00000      0.00000      0.00000        -0.009782      0.005024      0.077555
     10.59449     -6.11673      0.00000        -0.016276     -0.005067     -0.006965
     14.12599     -4.07782      2.27780         0.030313     -0.018928     -0.004719
      7.06299     -4.07782      2.27780         0.001360      0.016821     -0.010863
 -----------------------------------------------------------------------------------
    total drift:                               -0.012397      0.005768     -0.046757
```

## Frequencies at the wave vectors that the supercell holds, in THz

(0.500, 0.000, 0.000): 0.73 1.37 1.99 2.86 3.20 3.26 3.87 4.28 4.35 6.72 7.28 7.94 9.18 9.21 9.75 10.13 10.30 11.55 14.05 14.39 17.70 17.91 18.49 19.97

(−0.250, 0.500, 0.000): 0.97 1.56 2.39 2.47 2.77 3.51 3.65 4.44 4.57 6.50 6.90 7.67 9.06 9.57 9.68 10.25 10.53 11.20 14.11 14.89 17.64 18.04 18.58 19.19

(0.083, 0.167, 0.333): 0.97 1.34 2.16 2.59 2.96 3.47 3.84 3.96 4.25 6.93 7.29 7.70 9.12 9.24 9.60 10.29 10.33 11.55 14.06 14.42 17.78 17.88 18.64 19.68

(−0.417, 0.167, 0.333): 1.30 1.66 1.88 2.57 3.20 3.50 3.70 4.35 4.77 6.28 6.99 7.27 9.06 9.43 10.16 10.37 10.65 10.74 14.30 15.10 17.43 18.24 18.58 18.63

(−0.167, −0.333, 0.333): 1.31 1.63 1.97 2.57 3.17 3.36 3.78 4.35 4.76 6.37 6.99 7.26 9.07 9.49 9.98 10.37 10.56 10.93 14.40 15.17 17.32 18.36 18.45 18.72

(0.333, −0.333, 0.333): 1.61 1.67 2.23 2.96 3.30 3.41 3.96 4.14 4.92 6.12 7.00 7.09 9.13 9.33 9.76 10.48 10.56 11.24 14.90 14.97 17.42 17.90 18.40 18.86

Further known sources of error: the electrons' incomplete convergence.
